# A search for the first reaction for F1-1: Ce2CuSi3S9F

Its self-consistent runs, the preliminary ones and those for corrections included. Energies and band edges depend on the program, functional, cutoff and k-points. VASP's pressures are less well converged than its energies
| Program | Functional | Cutoff (eV) | Cell | Å³/atom | k-points | Energy (eV) | Pressure (GPa) | Largest force (eV/Å) |
| --- | --- | --- | --- | --- | --- | --- | --- | --- |
| VASP | r2scan+rvv10 (spin) | 500 | Cu16Si4 | 11.700 | 4 | −205.63781 |  | 0.0251 |
| VASP | r2scan+rvv10 | 600 | Cu16Si4 | 11.543 | 6 | −205.21477 | 0.151 | 0.0025 |
| VASP | r2scan+rvv10 (spin) | 500 | Cu16Si4 | 11.543 | 11 | −205.45638 |  | 0.2121 |
| VASP | r2scan+rvv10 | 500 | Cu16Si4 | 11.543 | 11 | −205.45639 |  | 0.2121 |
| VASP | r2scan+rvv10 | 600 | Cu16Si4 | 11.543 | 22 | −205.35498 | −0.028 | 0.1921 |
| VASP | r2scan+rvv10 (spin) | 500 | Si4S8 | 24.853 | 9 | −106.35600 |  | 0.0833 |
| VASP | r2scan+rvv10 | 600 | Si4S8 | 22.899 | 6 | −106.43515 | 0.018 | 0.0068 |
| VASP | r2scan+rvv10 | 600 | Si4S8 | 22.821 | 7 | −106.44437 | 0.019 | 0.0027 |
| VASP | r2scan+rvv10 | 600 | Si4S8 | 22.821 | 28 | −106.44898 | 0.081 | 0.0061 |
| VASP | r2scan+rvv10 (spin) | 500 | Cu5Si2S7 | 17.419 | 11 | −132.75445 |  | 0.1112 |
| VASP | r2scan+rvv10 | 600 | Cu5Si2S7 | 17.182 | 12 | −132.78664 | 0.004 | 0.0155 |
| VASP | r2scan+rvv10 (spin) | 500 | Cu5Si2S7 | 17.182 | 35 | −132.77059 |  | 0.0468 |
| VASP | r2scan+rvv10 | 500 | Cu5Si2S7 | 17.182 | 35 | −132.77059 |  | 0.0463 |
| VASP | r2scan+rvv10 | 600 | Cu5Si2S7 | 17.182 | 58 | −132.75228 | 0.090 | 0.0596 |
| VASP | r2scan+rvv10 (spin) | 500 | Ce6Si2Cu2S14 | 22.105 | 6 | −375.72164 |  | 0.1084 |
| VASP | r2scan+rvv10 (spin) | 600 | Ce6Si2Cu2S14 | 21.690 | 6 | −375.81417 | −0.012 | 0.0063 |
| VASP | r2scan+rvv10 (spin) | 600 | Ce6Si2Cu2S14 | 21.690 | 16 | −375.81112 | 0.152 | 0.0043 |
| VASP | r2scan+rvv10 | 500 | Ce6Si2Cu2S14 | 21.690 | 9 | −372.20827 |  | 0.2024 |
| VASP | r2scan+rvv10 (spin) | 500 | Ce6Si2Cu2S14 | 21.690 | 9 | −375.77816 |  | 0.0119 |
| VASP | r2scan+rvv10 (spin) | 500 | Ce6Si2Cu2S14 | 21.690 | 9 | −375.77586 |  | 0.0332 |
| VASP | r2scan+rvv10 (spin) | 500 | Ce6Si2Cu2S14 | 21.690 | 15 | −375.77693 |  | 0.0307 |
| VASP | r2scan+rvv10 (spin) | 600 | Ce6Si2Cu2S14 | 21.690 | 9 | −375.80695 | 0.113 | 0.0061 |
| VASP | r2scan+rvv10 (spin) | 500 | Si2S4 | 27.699 | 11 | −53.10317 |  | 0.0246 |
| VASP | r2scan+rvv10 | 600 | Si2S4 | 24.279 | 8 | −53.18074 | 0.004 | 0.0025 |
| VASP | r2scan+rvv10 | 600 | Si2S4 | 24.246 | 8 | −53.18081 | 0.006 | 0.0011 |
| VASP | r2scan+rvv10 | 600 | Si2S4 | 24.246 | 30 | −53.17896 | 0.072 | 0.0045 |
| VASP | r2scan+rvv10 (spin) | 500 | Si4Cu10S14 | 17.481 | 6 | −265.29824 |  | 0.1703 |
| VASP | r2scan+rvv10 | 600 | Si4Cu10S14 | 17.214 | 11 | −265.29843 | 0.005 | 0.0203 |
| VASP | r2scan+rvv10 (spin) | 500 | Si4Cu10S14 | 17.214 | 18 | −265.31546 |  | 0.0292 |
| VASP | r2scan+rvv10 | 500 | Si4Cu10S14 | 17.214 | 18 | −265.31547 |  | 0.0284 |
| VASP | r2scan+rvv10 | 600 | Si4Cu10S14 | 17.214 | 36 | −265.28272 | 0.033 | 0.0246 |
| VASP | r2scan+rvv10 (spin) | 500 | Si3O6 | 12.652 | 13 | −88.07432 |  | 0.0494 |
| VASP | r2scan+rvv10 | 600 | Si3O6 | 12.206 | 7 | −88.09408 | −0.076 | 0.0245 |
| VASP | r2scan+rvv10 | 600 | Si3O6 | 12.206 | 27 | −88.09413 | −0.070 | 0.0245 |
| VASP | r2scan+rvv10 (spin) | 500 | Cu3Si1S4 | 17.395 | 8 | −76.10761 |  | 0.1190 |
| VASP | r2scan+rvv10 | 600 | Cu3Si1S4 | 17.201 | 12 | −76.01543 | 0.013 | 0.0098 |
| VASP | r2scan+rvv10 (spin) | 500 | Cu3Si1S4 | 17.201 | 27 | −76.01152 |  | 0.0584 |
| VASP | r2scan+rvv10 | 500 | Cu3Si1S4 | 17.201 | 27 | −76.01152 |  | 0.0598 |
| VASP | r2scan+rvv10 | 600 | Cu3Si1S4 | 17.201 | 48 | −76.00101 | 0.069 | 0.0548 |
| VASP | r2scan+rvv10 (spin) | 500 | Ce6Cu1Si2S14 | 22.643 | 6 | −364.36941 |  | 0.1821 |
| VASP | r2scan+rvv10 (spin) | 600 | Ce6Cu1Si2S14 | 21.913 | 6 | −364.53010 | −0.039 | 0.0182 |
| VASP | r2scan+rvv10 | 500 | Ce6Cu1Si2S14 | 21.913 | 16 | −361.90749 |  | 0.2793 |
| VASP | r2scan+rvv10 (spin) | 500 | Ce6Cu1Si2S14 | 21.913 | 16 | −364.44093 |  | 0.0680 |
| VASP | r2scan+rvv10 (spin) | 500 | Ce6Cu1Si2S14 | 21.913 | 16 | −364.41440 |  | 0.0699 |
| VASP | r2scan+rvv10 (spin) | 500 | Ce6Cu1Si2S14 | 21.913 | 40 | −364.46751 |  | 0.0404 |
| VASP | r2scan+rvv10 (spin) | 500 | Ce2S6 | 26.405 | 10 | −120.61567 |  | 0.1819 |
| VASP | r2scan+rvv10 (spin) | 600 | Ce2S6 | 24.364 | 10 | −120.73181 | 0.027 | 0.0206 |
| VASP | r2scan+rvv10 (spin) | 600 | Ce2S6 | 24.305 | 10 | −120.73205 | 0.002 | 0.0043 |
| VASP | r2scan+rvv10 | 600 | Ce2S6 | 24.353 | 12 | −120.73164 | −0.032 | 0.0042 |
| VASP | r2scan+rvv10 | 600 | Ce2S6 | 24.353 | 46 | −120.73234 | 0.072 | 0.0060 |
| VASP | r2scan+rvv10 | 600 | Ce2S6 | 24.353 | 35 | −120.73231 | 0.074 | 0.0062 |
| VASP | r2scan+rvv10 (spin) | 500 | Si12S24 | 23.171 | 4 | −318.92089 |  | 0.1266 |
| VASP | r2scan+rvv10 | 600 | Si12S24 | 21.969 | 3 | −319.08913 | 0.012 | 0.0036 |
| VASP | r2scan+rvv10 | 600 | Si12S24 | 21.969 | 12 | −319.13058 | 0.066 | 0.0112 |
| VASP | r2scan+rvv10 (spin) | 500 | Ce8Si6S24 | 22.970 | 4 | −548.73020 |  | 0.0877 |
| VASP | r2scan+rvv10 (spin) | 600 | Ce8Si6S24 | 22.266 | 4 | −548.95453 | 0.036 | 0.0128 |
| VASP | r2scan+rvv10 (spin) | 600 | Ce8Si6S24 | 22.266 | 10 | −548.96147 | 0.111 | 0.0126 |
| VASP | r2scan+rvv10 | 500 | Ce8Si6S24 | 22.266 | 6 | −543.70112 |  | 0.1872 |
| VASP | r2scan+rvv10 (spin) | 500 | Ce8Si6S24 | 22.266 | 6 | −548.89436 |  | 0.0111 |
| VASP | r2scan+rvv10 (spin) | 500 | Ce8Si6S24 | 22.266 | 6 | −548.88226 |  | 0.0126 |
| VASP | r2scan+rvv10 (spin) | 500 | Ce8Si6S24 | 22.266 | 6 | −548.78621 |  | 0.0631 |
| VASP | r2scan+rvv10 (spin) | 500 | Ce8Si6S24 | 22.266 | 6 | −548.78229 |  | 0.0634 |
| VASP | r2scan+rvv10 (spin) | 600 | Ce8Si6S24 | 22.266 | 8 | −548.96136 | 0.110 | 0.0128 |
